# A pull to the peak of the stress for S2: KLuBr4

Its self-consistent runs. A gap that is reported also takes in k-points off these meshes
| Program | Functional | Cutoff (eV) | Cell | Å³/atom | k-points | Energy (eV) | Band edges on its mesh (eV) | Pressure (GPa) | Largest force (eV/Å) |
| --- | --- | --- | --- | --- | --- | --- | --- | --- | --- |
| Our DFT code | r2scan+rvv10 | 500 | K4Lu4Br16 | 33.838 | 10 | −109843.32001 | 2.3038 7.0203 | −0.127 | 0.0007 |
| Our DFT code | r2scan+rvv10 | 500 | K4Lu4Br16 | 34.311 | 10 | −109843.30705 | 2.1560 6.9157 | −0.311 | 0.0013 |
| Our DFT code | r2scan+rvv10 | 500 | K4Lu4Br16 | 33.925 | 10 | −109843.31422 | 2.2944 6.9919 | −0.168 | 0.0002 |
| Our DFT code | r2scan+rvv10 | 500 | K4Lu4Br16 | 33.836 | 10 | −109843.31799 | 2.2888 7.0159 | −0.088 | 0.0005 |
| Our DFT code | r2scan+rvv10 | 500 | K4Lu4Br16 | 33.701 | 10 | −109843.32086 | 2.3421 7.0521 | −0.060 | 0.0015 |
| Our DFT code | r2scan+rvv10 | 500 | K4Lu4Br16 | 33.714 | 10 | −109843.32087 | 2.3379 7.0486 | −0.067 | 0.0005 |
| Our DFT code | r2scan+rvv10 | 500 | K4Lu4Br16 | 33.755 | 10 | −109843.26157 | 2.3272 7.0266 | 0.010 | 0.0011 |
| Our DFT code | r2scan+rvv10 | 500 | K4Lu4Br16 | 34.100 | 10 | −109843.26999 | 2.1997 6.9580 | −0.134 | 0.0016 |
| Our DFT code | r2scan+rvv10 | 500 | K4Lu4Br16 | 34.126 | 10 | −109843.27008 | 2.1935 6.9516 | −0.144 | 0.0013 |
| Our DFT code | r2scan+rvv10 | 500 | K4Lu4Br16 | 34.136 | 10 | −109843.27008 | 2.1905 6.9495 | −0.149 | 0.0009 |
| Our DFT code | r2scan+rvv10 | 500 | K4Lu4Br16 | 33.733 | 10 | −109843.30723 | 2.3319 7.0413 | −0.048 | 0.0021 |
| Our DFT code | r2scan+rvv10 | 500 | K4Lu4Br16 | 33.848 | 10 | −109843.30811 | 2.2906 7.0165 | −0.097 | 0.0013 |
| Our DFT code | r2scan+rvv10 | 500 | K4Lu4Br16 | 33.860 | 10 | −109843.30812 | 2.2876 7.0137 | −0.101 | 0.0004 |
| Our DFT code | r2scan+rvv10 | 500 | K4Lu4Br16 | 34.002 | 10 | −109843.29077 | 2.2382 6.9800 | −0.129 | 0.0018 |
| Our DFT code | r2scan+rvv10 | 500 | K4Lu4Br16 | 34.006 | 10 | −109843.29077 | 2.2368 6.9798 | −0.132 | 0.0022 |
| Our DFT code | r2scan+rvv10 | 500 | K4Lu4Br16 | 34.149 | 10 | −109843.27006 | 2.1875 6.9468 | −0.156 | 0.0006 |
| Our DFT code | r2scan+rvv10 | 500 | K4Lu4Br16 | 34.137 | 10 | −109843.27009 | 2.1902 6.9496 | −0.149 | 0.0005 |
| Our DFT code | r2scan+rvv10 | 500 | K4Lu4Br16 | 34.264 | 10 | −109843.24700 | 2.1461 6.9197 | −0.165 | 0.0006 |
| Our DFT code | r2scan+rvv10 | 500 | K4Lu4Br16 | 34.260 | 10 | −109843.24700 | 2.1469 6.9211 | −0.162 | 0.0015 |
| Our DFT code | r2scan+rvv10 | 500 | K4Lu4Br16 | 34.380 | 10 | −109843.22229 | 2.1062 6.8928 | −0.178 | 0.0009 |
| Our DFT code | r2scan+rvv10 | 500 | K4Lu4Br16 | 34.377 | 10 | −109843.22231 | 2.1062 6.8936 | −0.176 | 0.0018 |
| Our DFT code | r2scan+rvv10 | 500 | K4Lu4Br16 | 34.489 | 10 | −109843.19657 | 2.0689 6.8677 | −0.185 | 0.0020 |
| Our DFT code | r2scan+rvv10 | 500 | K4Lu4Br16 | 34.482 | 10 | −109843.19659 | 2.0699 6.8696 | −0.184 | 0.0005 |
| Our DFT code | r2scan+rvv10 | 500 | K4Lu4Br16 | 34.474 | 10 | −109843.19660 | 2.0725 6.8715 | −0.180 | 0.0002 |
| Our DFT code | r2scan+rvv10 | 500 | K4Lu4Br16 | 34.565 | 10 | −109843.17037 | 2.0425 6.8484 | −0.187 | 0.0014 |
| Our DFT code | r2scan+rvv10 | 500 | K4Lu4Br16 | 34.555 | 10 | −109843.17037 | 2.0456 6.8507 | −0.184 | 0.0004 |
| Our DFT code | r2scan+rvv10 | 500 | K4Lu4Br16 | 34.632 | 10 | −109843.14417 | 2.0215 6.8240 | −0.188 | 0.0011 |
| Our DFT code | r2scan+rvv10 | 500 | K4Lu4Br16 | 34.705 | 10 | −109843.11837 | 2.0008 6.8001 | −0.196 | 0.0010 |
| Our DFT code | r2scan+rvv10 | 500 | K4Lu4Br16 | 34.677 | 10 | −109843.11843 | 2.0084 6.8058 | −0.185 | 0.0011 |
| Our DFT code | r2scan+rvv10 | 500 | K4Lu4Br16 | 34.674 | 10 | −109843.11844 | 2.0082 6.8063 | −0.181 | 0.0020 |
